# HSE06 under pressure for S1: CsZnCuF4

Its self-consistent runs, the preliminary ones and those for corrections included. Energies and band edges depend on the cutoff and k-points, and different programs and functionals share no zero. A gap that is reported also takes in k-points off these meshes
| Program | Functional | Cutoff (eV) | Cell | Å³/atom | k-points | Energy (eV) | Band edges on its mesh (eV) | Pressure (GPa) | Largest force (eV/Å) |
| --- | --- | --- | --- | --- | --- | --- | --- | --- | --- |
| Our DFT code | r2scan+rvv10 | 500 | Cs4Cu4Zn4F16 | 16.087 | 30 | −75522.70715 | 5.9386 7.7238 | −0.100 | 0.0004 |
| Our DFT code | r2scan+rvv10 | 500 | Cs4Cu4Zn4F16 | 16.249 | 30 | −75522.68938 | 5.8356 7.5940 | −0.674 | 0.0002 |
| Our DFT code | r2scan+rvv10 | 500 | Cs4Cu4Zn4F16 | 16.249 | 30 | −75522.69493 | 5.8059 7.6063 | −0.553 | 0.0004 |
| Our DFT code | r2scan+rvv10 | 500 | Cs4Cu4Zn4F16 | 16.249 | 30 | −75522.69551 | 5.8437 7.6190 | −0.485 | 0.0011 |
| Our DFT code | r2scan+rvv10 | 500 | Cs4Cu4Zn4F16 | 16.087 | 30 | −75522.70026 | 5.9520 7.6973 | −0.244 | 0.0009 |
| Our DFT code | r2scan+rvv10 | 500 | Cs4Cu4Zn4F16 | 15.769 | 30 | −75522.68808 | 6.1751 7.9367 | 0.758 | 0.0017 |
| Our DFT code | r2scan+rvv10 | 500 | Cs4Cu4Zn4F16 | 16.412 | 30 | −75522.68033 | 5.7068 7.5141 | −0.873 | 0.0019 |
| Our DFT code | hse06 | 500 | Cs4Cu4Zn4F16 | 16.087 | 8 | −75421.80197 | 5.0252 8.2011 |  |  |
| Our DFT code | r2scan+rvv10 | 500 | Cs4Cu4Zn4F16 | 15.769 | 10 | −75522.68817 | 6.1751 7.9367 |  |  |
| Our DFT code | r2scan+rvv10 | 500 | Cs4Cu4Zn4F16 | 16.087 | 10 | −75522.70726 | 5.9386 7.7237 |  |  |
| Our DFT code | r2scan+rvv10 | 500 | Cs4Cu4Zn4F16 | 16.412 | 10 | −75522.68037 | 5.7068 7.5140 |  |  |
| Our DFT code | hse06 | 500 | Cs4Cu4Zn4F16 | 15.769 | 8 | −75421.60675 | 5.2644 8.4212 |  |  |
| Our DFT code | hse06 | 500 | Cs4Cu4Zn4F16 | 16.087 | 8 | −75421.80246 | 5.0293 8.2106 |  |  |
| Our DFT code | hse06 | 500 | Cs4Cu4Zn4F16 | 16.412 | 8 | −75421.95034 | 4.7989 8.0030 |  |  |
